# Inelastic neutron scattering: CuBPbBr7, polymorph S11

The nominal charges in CuBPbBr7 are Cu +2, B +3, Pb +2 and Br -1.

Inelastic neutron scattering of polymorph S11: peaks of a powder's coherent one-phonon spectrum at 20 K, from the learned potential's phonons, averaged over Q from 2 to 10 1/Å
A peak is a bin, 1.31 meV wide, that stands over three combined standard errors above the dip between it and any higher one. The search starts after the first bin that lies wholly above 0.1 THz, and at most the ten highest are listed.
| Energy (meV) | THz | S (fm² per meV and atom) | Standard error of S over ten batches of directions |
| --- | --- | --- | --- |
| 3.3 | 0.79 | 0.9590 | ±0.0126 |
| 13.7 | 3.31 | 0.0843 | ±0.0030 |
| 18.9 | 4.58 | 0.1372 | ±0.0016 |
| 21.5 | 5.21 | 0.0353 | ±0.0012 |
| 29.4 | 7.10 | 0.0297 | ±0.0015 |
| 32.0 | 7.73 | 0.0328 | ±0.0013 |
| 34.6 | 8.36 | 0.0272 | ±0.0007 |
| 46.3 | 11.20 | 0.0822 | ±0.0021 |
| 99.8 | 24.14 | 0.0278 | ±0.0006 |

Limits and warnings
The bars cover the sampling alone. Incoherent scattering, absorption, scattering by several phonons and the modes' widths are left out, as is which Q and E an instrument can reach.
In S11 44% of the rms force at 300 K isn't harmonic, so its values at that temperature and above are rough.
No separate long-range electric term is added to the phonons, so the splitting of longitudinal from transverse optical modes is missing at Γ and rough near it.
Neutrons are strongly absorbed by natural B, and that absorption is left out.
The potential has no spins, and magnetic scattering is left out.

Wall time and hardware
The phonons, the pair distributions and the neutron spectra together, in the learned potential, for S11 (20 atoms in the cell): 14 s on one H100 and 20 CPU cores, both shared with up to five other calculations.
